# Phonons of F1-1 in DFT: KRbV3AgO9

Calculated with VASP (r²SCAN+rVV10) and phonopy.

## The displacements

| Run | Atom | Displacement (Å) | Energy above the undisplaced cell (meV) | Restoring force over displacement (eV/Å²) | Electronic steps |
| --- | --- | --- | --- | --- | --- |
| 1 | O 1 | 0.0171 −0.0103 −0.0000 | 1.07 | 6.308 | 19 |
| 2 | O 1 | 0.0171 0.0103 −0.0000 | 3.58 | 18.007 | 19 |
| 3 | O 1 | −0.0063 0.0000 0.0190 | 2.12 | 10.207 | 19 |
| 4 | O 2 | 0.0171 −0.0103 −0.0000 | 2.74 | 13.746 | 19 |
| 5 | O 2 | 0.0171 0.0103 −0.0000 | 2.13 | 10.115 | 19 |
| 6 | O 2 | −0.0063 0.0000 0.0190 | 1.43 | 7.761 | 19 |
| 7 | O 3 | 0.0171 −0.0103 −0.0000 | 1.72 | 7.850 | 19 |
| 8 | O 3 | 0.0171 0.0103 −0.0000 | 3.33 | 17.658 | 19 |
| 9 | O 3 | −0.0063 0.0000 0.0190 | 1.76 | 8.356 | 19 |
| 10 | O 5 | 0.0171 −0.0103 −0.0000 | 5.17 | 25.737 | 19 |
| 11 | O 5 | 0.0171 0.0103 −0.0000 | 1.79 | 8.373 | 19 |
| 12 | O 5 | −0.0063 0.0000 0.0190 | 1.84 | 10.124 | 19 |
| 13 | O 6 | 0.0171 −0.0103 −0.0000 | 1.95 | 10.352 | 19 |
| 14 | O 6 | 0.0171 0.0103 −0.0000 | 4.65 | 23.436 | 19 |
| 15 | O 6 | −0.0063 0.0000 0.0190 | 2.38 | 10.872 | 19 |
| 16 | O 8 | 0.0171 −0.0103 −0.0000 | 2.01 | 9.449 | 19 |
| 17 | O 8 | 0.0171 0.0103 −0.0000 | 5.59 | 27.287 | 19 |
| 18 | O 8 | −0.0063 0.0000 0.0190 | 1.64 | 8.784 | 19 |
| 19 | O 9 | 0.0171 −0.0103 −0.0000 | 2.58 | 14.615 | 19 |
| 20 | O 9 | 0.0171 0.0103 −0.0000 | 2.11 | 11.637 | 19 |
| 21 | O 9 | −0.0063 0.0000 0.0190 | 7.38 | 37.180 | 19 |
| 22 | O 10 | 0.0171 −0.0103 −0.0000 | 2.60 | 14.272 | 19 |
| 23 | O 10 | 0.0171 0.0103 −0.0000 | 2.53 | 12.677 | 19 |
| 24 | O 10 | −0.0063 0.0000 0.0190 | 6.23 | 30.922 | 19 |
| 25 | O 12 | 0.0171 −0.0103 −0.0000 | 3.26 | 14.990 | 19 |
| 26 | O 12 | 0.0171 0.0103 −0.0000 | 2.96 | 14.892 | 19 |
| 27 | O 12 | −0.0063 0.0000 0.0190 | 7.27 | 35.900 | 19 |
| 28 | K 37 | 0.0171 −0.0103 −0.0000 | 0.60 | 2.788 | 19 |
| 29 | K 37 | −0.0063 0.0000 0.0190 | 0.48 | 2.392 | 19 |
| 30 | K 38 | 0.0171 −0.0103 −0.0000 | 0.59 | 2.956 | 19 |
| 31 | K 38 | −0.0063 0.0000 0.0190 | 0.82 | 4.104 | 19 |
| 32 | V 41 | 0.0171 −0.0103 −0.0000 | 8.91 | 42.915 | 19 |
| 33 | V 41 | 0.0171 0.0103 −0.0000 | 9.04 | 45.460 | 19 |
| 34 | V 41 | −0.0063 0.0000 0.0190 | 11.13 | 54.518 | 19 |
| 35 | V 42 | 0.0171 −0.0103 −0.0000 | 9.32 | 44.557 | 19 |
| 36 | V 42 | 0.0171 0.0103 −0.0000 | 9.38 | 46.817 | 19 |
| 37 | V 42 | −0.0063 0.0000 0.0190 | 10.60 | 53.343 | 19 |
| 38 | V 43 | 0.0171 −0.0103 −0.0000 | 9.45 | 47.321 | 19 |
| 39 | V 43 | 0.0171 0.0103 −0.0000 | 9.98 | 48.305 | 19 |
| 40 | V 43 | −0.0063 0.0000 0.0190 | 11.05 | 55.671 | 19 |
| 41 | Rb 53 | 0.0171 −0.0103 −0.0000 | 0.56 | 2.359 | 19 |
| 42 | Rb 53 | 0.0171 0.0103 −0.0000 | 0.46 | 2.318 | 22 |
| 43 | Rb 53 | −0.0063 0.0000 0.0190 | 0.55 | 2.708 | 19 |
| 44 | Ag 57 | 0.0171 −0.0103 −0.0000 | 0.45 | 3.018 | 19 |
| 45 | Ag 57 | 0.0171 0.0103 −0.0000 | 0.82 | 3.955 | 19 |
| 46 | Ag 57 | −0.0063 0.0000 0.0190 | 0.73 | 3.831 | 19 |
| 47 | O 1 | −0.0171 0.0103 0.0000 | 1.42 | 6.155 | 19 |
| 48 | O 1 | −0.0171 −0.0103 0.0000 | 3.54 | 17.547 | 19 |
| 49 | O 1 | 0.0063 0.0000 −0.0190 | 1.96 | 10.246 | 19 |
| 50 | O 2 | −0.0171 0.0103 0.0000 | 2.77 | 13.811 | 19 |
| 51 | O 2 | −0.0171 −0.0103 0.0000 | 1.93 | 10.140 | 19 |
| 52 | O 2 | 0.0063 0.0000 −0.0190 | 1.70 | 7.918 | 19 |
| 53 | O 3 | −0.0171 0.0103 0.0000 | 1.46 | 8.050 | 19 |
| 54 | O 3 | −0.0171 −0.0103 0.0000 | 3.82 | 18.088 | 19 |
| 55 | O 3 | 0.0063 0.0000 −0.0190 | 1.61 | 8.521 | 19 |
| 56 | O 5 | −0.0171 0.0103 0.0000 | 4.81 | 24.222 | 19 |
| 57 | O 5 | −0.0171 −0.0103 0.0000 | 1.56 | 8.398 | 19 |
| 58 | O 5 | 0.0063 0.0000 −0.0190 | 2.22 | 10.224 | 19 |
| 59 | O 6 | −0.0171 0.0103 0.0000 | 2.23 | 10.540 | 19 |
| 60 | O 6 | −0.0171 −0.0103 0.0000 | 5.00 | 24.826 | 19 |
| 61 | O 6 | 0.0063 0.0000 −0.0190 | 1.91 | 10.606 | 19 |
| 62 | O 8 | −0.0171 0.0103 0.0000 | 1.75 | 9.314 | 19 |
| 63 | O 8 | −0.0171 −0.0103 0.0000 | 5.07 | 26.069 | 19 |
| 64 | O 8 | 0.0063 0.0000 −0.0190 | 1.90 | 8.911 | 19 |
| 65 | O 9 | −0.0171 0.0103 0.0000 | 3.30 | 14.747 | 19 |
| 66 | O 9 | −0.0171 −0.0103 0.0000 | 2.52 | 11.503 | 19 |
| 67 | O 9 | 0.0063 0.0000 −0.0190 | 6.80 | 33.787 | 19 |
| 68 | O 10 | −0.0171 0.0103 0.0000 | 3.08 | 14.163 | 19 |
| 69 | O 10 | −0.0171 −0.0103 0.0000 | 2.53 | 12.635 | 19 |
| 70 | O 10 | 0.0063 0.0000 −0.0190 | 6.72 | 33.898 | 19 |
| 71 | O 12 | −0.0171 0.0103 0.0000 | 2.77 | 15.163 | 19 |
| 72 | O 12 | −0.0171 −0.0103 0.0000 | 3.04 | 15.137 | 19 |
| 73 | O 12 | 0.0063 0.0000 −0.0190 | 6.47 | 32.854 | 19 |
| 74 | K 37 | −0.0171 0.0103 0.0000 | 0.51 | 2.733 | 19 |
| 75 | K 38 | −0.0171 0.0103 0.0000 | 0.60 | 2.999 | 19 |
| 76 | V 41 | −0.0171 0.0103 0.0000 | 8.68 | 44.983 | 19 |
| 77 | V 41 | −0.0171 −0.0103 0.0000 | 9.16 | 45.513 | 19 |
| 78 | V 41 | 0.0063 0.0000 −0.0190 | 11.37 | 58.001 | 19 |
| 79 | V 42 | −0.0171 0.0103 0.0000 | 8.53 | 44.665 | 19 |
| 80 | V 42 | −0.0171 −0.0103 0.0000 | 9.01 | 45.126 | 19 |
| 81 | V 42 | 0.0063 0.0000 −0.0190 | 10.13 | 50.313 | 19 |
| 82 | V 43 | −0.0171 0.0103 0.0000 | 9.12 | 45.489 | 19 |
| 83 | V 43 | −0.0171 −0.0103 0.0000 | 9.33 | 48.184 | 19 |
| 84 | V 43 | 0.0063 0.0000 −0.0190 | 10.65 | 52.810 | 19 |
| 85 | Rb 53 | −0.0171 0.0103 0.0000 | 0.36 | 2.302 | 19 |
| 86 | Rb 53 | −0.0171 −0.0103 0.0000 | 0.48 | 2.320 | 19 |
| 87 | Rb 53 | 0.0063 0.0000 −0.0190 | 0.53 | 2.716 | 19 |
| 88 | Ag 57 | −0.0171 0.0103 0.0000 | 0.73 | 2.908 | 19 |
| 89 | Ag 57 | −0.0171 −0.0103 0.0000 | 0.77 | 4.113 | 19 |
| 90 | Ag 57 | 0.0063 0.0000 −0.0190 | 0.81 | 3.869 | 19 |
| 91 | K 37 | 0.0063 0.0000 −0.0190 | 0.48 | 2.394 | 19 |
| 92 | K 38 | 0.0063 0.0000 −0.0190 | 0.82 | 4.102 | 19 |

## The run that the report quotes

```
DAV:  13    -0.709042345593E+03   -0.27566E-04   -0.27749E-04 10024   0.926E-02    0.165E-02
DAV:  14    -0.709042362187E+03   -0.16594E-04   -0.16060E-04  8704   0.733E-02    0.819E-03
DAV:  15    -0.709042371655E+03   -0.94687E-05   -0.92950E-05  7368   0.490E-02    0.655E-03
DAV:  16    -0.709042377796E+03   -0.61403E-05   -0.55540E-05  6880   0.394E-02    0.666E-03
DAV:  17    -0.709042380867E+03   -0.30712E-05   -0.33855E-05  6480   0.288E-02    0.181E-03
DAV:  18    -0.709042383128E+03   -0.22616E-05   -0.20285E-05  6240   0.248E-02    0.383E-03
DAV:  19    -0.709042384226E+03   -0.10977E-05   -0.11758E-05  5800   0.179E-02
   1 F= -.70904238E+03 E0= -.70904238E+03  d E =-.405002E-71
```

```
  FREE ENERGIE OF THE ION-ELECTRON SYSTEM (eV)
  ---------------------------------------------------
  free  energy   TOTEN  =      -709.04238423 eV

  energy  without entropy=     -709.04238423  energy(sigma->0) =     -709.04238423
 POSITION                                       TOTAL-FORCE (eV/Angst)
 -----------------------------------------------------------------------------------
     13.42356      0.09266      5.24761         0.087447      0.212698     -0.187904
     10.67856      0.15074      7.18762        -0.005724     -0.000798      0.010811
      4.55827     -0.33798      9.03337         0.001022      0.014749     -0.000267
      2.93599     -0.15074      3.40294         0.002827      0.001553     -0.007125
      3.64970     -2.74267      4.15346         0.025595      0.004779     -0.044961
      3.66417     -2.84914      8.19123         0.005944      0.004034      0.002859
      9.96485      2.74267      6.43711         0.001977      0.003633     -0.009699
      5.97758     -2.60369      5.84596        -0.027345     -0.062683     -0.151337
      6.11014     -3.72476      3.24431         0.429840     -0.072688     -0.593744
      9.57179      1.77069      9.05282         0.004006     -0.011817      0.009987
      7.50441      3.72476      7.34626        -0.012289      0.004788     -0.003734
      8.62681     -1.88550      5.08376         0.006236      0.012496     -0.031913
      1.18091      0.15074      8.69838         0.003047     -0.008115     -0.003124
      1.94606      0.09266      0.04752        -0.006460     -0.005875      0.006022
     12.43363     -0.15074      1.89219         0.005744      0.026348      0.005645
      7.30121     -0.33798      6.85263        -0.003317      0.030250      0.010157
      8.19531     -2.84914      7.69478         0.007511     -0.011781      0.023190
     11.71992     -2.74267      1.14167         0.006678     -0.000065     -0.005279
      5.88189     -2.60369     10.04005         0.010722     -0.005059      0.001931
      1.89462      2.74267      9.44890        -0.000189      0.005497      0.013246
      2.28768      1.77069      6.83318        -0.005866     -0.011187     -0.005548
      9.25948     -3.72476      2.05082        -0.026213     -0.007376      0.005184
      6.74281     -1.88550      0.21137         0.000004      0.011004      0.025971
      4.35506      3.72476      8.53975         0.012068      0.004867      0.009667
      9.05628      0.33798      1.55719        -0.002661     -0.020407      0.005077
      6.31334      0.33798      3.73794         0.001982     -0.023591     -0.009016
      0.19099     -0.09266      5.34296        -0.006492      0.011740     -0.003479
     11.66849     -0.09266     10.54305         0.004723      0.015735      0.005414
      7.73265      2.60369      0.55052        -0.006976      0.002983      0.006667
      7.63697      2.60369      4.74461         0.007989      0.002810     -0.007286
      5.41924      2.84914      2.89579         0.002167      0.006054     -0.016605
      9.95038      2.84914      2.39934        -0.005065      0.003935      0.011596
      6.87174      1.88550     10.37920        -0.007382     -0.013077     -0.009835
      4.98774      1.88550      5.50680         0.010096     -0.014998      0.007041
     11.32687     -1.77069      3.75738         0.011392      0.010436     -0.005886
      4.04275     -1.77069      1.53775         0.000293      0.011985     -0.006338
      5.92974     -4.58800      7.94300        -0.004999      0.010639     -0.018833
      5.92974      1.67916      7.94300         0.000622     -0.001264     -0.002301
      7.68481     -1.67916      2.64756         0.013824      0.015309     -0.003380
      7.68481      4.58800      2.64756         0.010741     -0.018628     -0.003377
      5.17474     -3.60177      4.56847        -0.494716     -0.082767      1.052164
     10.59619      1.68943      7.75695        -0.004730      0.009520     -0.017005
      4.30997     -1.86799      9.55850        -0.008491     -0.015474     -0.023175
      3.01835     -1.68943      2.83361         0.000021     -0.007557      0.004213
      1.26328      1.68943      8.12905         0.001952      0.020082     -0.001786
     10.20117     -3.60177      0.70767         0.009034      0.014488     -0.003945
     12.35127     -1.68943      2.46152        -0.017647     -0.033925      0.008516
      7.54950     -1.86799      6.32750        -0.043611     -0.035760     -0.010907
      9.30457      1.86799      1.03207         0.010354      0.012785     -0.000212
      6.06505      1.86799      4.26306        -0.012673      0.015923      0.010189
      8.44610      3.60177      6.00311         0.003626     -0.018137      0.016104
      3.41338      3.60177      9.88289        -0.006245     -0.021138     -0.020486
      9.84926      0.57185      4.40027         0.001388      0.004662      0.004497
      3.76529     -0.57185      6.19029         0.007189     -0.015483      0.000653
      8.09419     -0.57185      9.69571        -0.002049     -0.005964     -0.005259
      5.52036      0.57185      0.89486         0.001302      0.006848     -0.001092
     12.05572     -1.51993      6.18066         0.011294      0.003659     -0.002537
      1.55883      1.51993      4.40991        -0.002038      0.010448      0.000620
     -0.19624     -1.51993      9.70535        -0.003031     -0.008037     -0.006412
     13.81079      1.51993      0.88522        -0.004444      0.006914     -0.033632
 -----------------------------------------------------------------------------------
    total drift:                               -0.000110      0.000490     -0.001136
```

## Frequencies at the wave vectors that the supercell holds, in THz

Further known sources of error: the phonons' missing dipole–dipole term.
